# Optical properties: VBSO3, polymorph S12

The nominal charges in VBSO3 are V +5, B +3, S -2 and O -2.

Optical properties of VBSO3 in polymorph S12
Structure: S12 (P-1), 48 atoms
Spins: collinear, with opposed sublattices, the lowest order found in this cell; U − J: V 1.9 eV, as calculated in VASP for this composition, chosen within the range tried to match HSE06's moment
Method: independent electrons in r²SCAN+rVV10+U, shifted by 0.78 eV to HSE06's gap
Left out: excitons, local fields (not in the ±; a field response has them), transitions that need a phonon, spin–orbit coupling in the spectrum, bands over 21 eV up, transitions within an open shell
Not converged: absorption just above the edge, and so its onset and a film's efficiency


VASP, diagonal of the static dielectric tensor before the shift (principal values and birefringence use the whole tensor)
     E(ev)        X           Y           Z
    0.000000    7.796176    5.303146    7.001220

VASP, HSE06's levels at the band edges (eV; both spins have the same)
 spin component 1
 k-point     1 :       0.0000    0.0000    0.0000
  band No.  band energies     occupation
    159       3.5032      1.00000
    160       3.8522      1.00000
    161       5.7106      0.00000
    162       5.8245      0.00000

Direct transitions in r²SCAN+rVV10+U, with oscillator strengths f along x, y, z
lowest: 1.085 eV at Γ, (S p 51%, V d 30% and O p 11%) → (V d 79% and O p 16%), f = 0.0480, 0.0077, 0.0038
lowest with f ≥ 0.05: 1.244 eV at Γ, (S p 51%, V d 30% and O p 11%) → (V d 72% and O p 23%), f = 0.0000, 0.0139, 0.0546

First and highest prominent peaks of the mean ε₂ below 12 eV
2.40 eV: 6.51, V d → V d 51% and V d → O p 14%
3.80 eV: 4.11, V d → V d 23% and O p → V d 20%
9.48 eV: 3.86, O p → V d 40% and O p → O p 9%

Colour of daylight after 10 µm (CIELAB)
after the shift: L* 5, a* 36, b* 9
with no shift: L* 0, a* 0, b* 0

Values (± is the change between k-meshes, and at least the last digit)
Gap in r²SCAN+rVV10+U (eV): 1.08
Gap in HSE06 (eV): 1.86 ± 0.04
Least direct gap after the shift (eV): 1.87 ± 0.04
Mean electronic permittivity after the shift: 5.69 ± 0.04
Most that the missing bands could add to it, by the sum rule: 0.76
Mean permittivity with no shift: 6.70
Mean index at 1064 nm: 2.464 ± 0.013
Birefringence at 1064 nm without local fields: 0.745 ± 0.013
Energy at which absorption first reaches 1 per µm (eV): 1.90 ± 0.04
Absorption 0.5 eV above the least direct gap (1/µm): 30.0 ± 0.6
Ideal solar efficiency of a 500 nm film (%): 24.2 ± 0.8
Solar limit of a perfect absorber with the same gap (%): 25.9 ± 0.8



Wall time and hardware
r²SCAN+rVV10+U, self-consistent (for the spectrum; the 2 passes that it took to settle the electrons), in VASP at 600 eV, 48 atoms of S12 (P-1), 8 k-points, 204 bands: 4657 s on 16 CPU cores (AMD EPYC)
r²SCAN+rVV10+U, dielectric function at the held density (for the spectrum), in VASP at 600 eV, 48 atoms of S12 (P-1), 8 k-points, 336 bands: 384 s on 16 CPU cores (AMD EPYC)
r²SCAN+rVV10+U, dielectric function at the held density (for the spectrum), in VASP at 600 eV, 48 atoms of S12 (P-1), 14 k-points, 336 bands: 650 s on 16 CPU cores (AMD EPYC)
r²SCAN+rVV10+U, dipoles at single k-points at the held density (for the spectrum), in VASP at 600 eV, 48 atoms of S12 (P-1), 3 k-points, 224 bands: 200 s on 16 CPU cores (AMD EPYC)
r²SCAN+U, self-consistent (for HSE06's gap), in VASP at 500 eV, 48 atoms of S12 (P-1), 8 k-points, 204 bands: 2820 s on 16 CPU cores (Intel(R) Xeon(R) Processor @ 2.80GHz)
r²SCAN+U, continued with the band edges' points (for HSE06's gap), in VASP at 500 eV, 48 atoms of S12 (P-1), 10 k-points, 204 bands: 568 s on 16 CPU cores (Intel(R) Xeon(R) Processor @ 2.80GHz)
HSE06, self-consistent from converged r²SCAN+U orbitals (for HSE06's gap), in VASP at 500 eV, 48 atoms of S12 (P-1), 10 k-points, 192 bands: 9171 s on 16 CPU cores (Intel(R) Xeon(R) Processor @ 2.80GHz)
r²SCAN+U, self-consistent (for the error bar of HSE06's gap), in VASP at 500 eV, 48 atoms of S12 (P-1), 2 k-points, 204 bands: 743 s on 16 CPU cores (Intel(R) Xeon(R) Processor)
r²SCAN+U, continued with the band edges' points (for the error bar of HSE06's gap), in VASP at 500 eV, 48 atoms of S12 (P-1), 4 k-points, 204 bands: 183 s on 16 CPU cores (Intel(R) Xeon(R) Processor)
HSE06, self-consistent from converged r²SCAN+U orbitals (for the error bar of HSE06's gap), in VASP at 500 eV, 48 atoms of S12 (P-1), 4 k-points, 188 bands: 876 s on 16 CPU cores (Intel(R) Xeon(R) Processor)

Further known sources of error: the limited number of empty bands.
